# Local structure and the atoms' vibrations: Ba12Mg7Be2As6Cl24, polymorph F3

The nominal charges in Ba12Mg7Be2As6Cl24 are Ba +2, Mg +2, Be +2, As -3 and Cl -1.

Local structure and the atoms' vibrations of polymorph F3: near contacts, from the learned potential's harmonic phonons
Polymorph F3's values are those of ordering F3-1 (P1, 51 atoms) alone. It stands for 100% of the weight at 300 K, which is its own and that of any other orderings that weren't calculated and are assigned to it. It is periodic, so disorder among the sites isn't included.
| Pair | Contacts in the primitive cell | Mean length (Å) | Static variance (Å²) | Thermal σ² at 20 K (Å²) | At 300 K | Range of lengths (Å) | Range of σ² at 300 K |
| --- | --- | --- | --- | --- | --- | --- | --- |
| Be–Cl | 1 | 2.085 | 0.0000 | 0.0053 | 0.0075 | 2.085 to 2.085 | 0.0075 to 0.0075 |
| Be–As | 6 | 2.276 | 0.0074 | 0.0050 | 0.0077 | 2.165 to 2.420 | 0.0051 to 0.0127 |
| Ba–Be from 3.41 Å | 1 | 3.409 | 0.0000 | 0.0060 | 0.0152 | 3.409 to 3.409 | 0.0152 to 0.0152 |
| Ba–Be from 3.62 Å | 4 | 3.790 | 0.0166 | 0.0070 | 0.0204 | 3.620 to 3.924 | 0.0162 to 0.0242 |
| Ba–Be from 4.14 Å | 1 | 4.139 | 0.0000 | 0.0068 | 0.0210 | 4.139 to 4.139 | 0.0210 to 0.0210 |
| Ba–Be from 4.37 Å | 1 | 4.369 | 0.0000 | 0.0071 | 0.0229 | 4.369 to 4.369 | 0.0229 to 0.0229 |
| Mg–Cl | 7 | 2.398 | 0.0009 | 0.0039 | 0.0068 | 2.360 to 2.443 | 0.0057 to 0.0083 |
| Mg–As | 21 | 2.637 | 0.0042 | 0.0039 | 0.0088 | 2.547 to 2.822 | 0.0057 to 0.0284 |
| Ba–Mg | 1 | 3.544 | 0.0000 | 0.0041 | 0.0129 | 3.544 to 3.544 | 0.0129 to 0.0129 |
| Ba–Cl | 84 | 3.158 | 0.0076 | 0.0044 | 0.0161 | 2.996 to 3.520 | 0.0084 to 0.0493 |
| Ba–As | 10 | 3.516 | 0.0338 | 0.0038 | 0.0206 | 3.275 to 3.802 | 0.0100 to 0.0342 |

The atoms' vibrations in F3, where β is the reduced partition function ratio for a nominal isotope one unit heavier than the element's mean mass
| Element | Kinetic energy at 300 K (meV) | Mean force constant (N/m) | 1000 ln β per mass unit at 300 K | At 600 K |
| --- | --- | --- | --- | --- |
| Be | 52.05 | 103 | 51.26 | 13.62 |
| Mg | 43.50 | 94 | 7.22 | 1.85 |
| Cl | 40.64 | 53 | 1.97 | 0.50 |
| As | 40.82 | 124 | 1.04 | 0.27 |
| Ba | 39.42 | 70 | 0.18 | 0.04 |

Limits and warnings
The motion is harmonic, so the peaks are symmetric. These values have no error bar of their own.
In F3 46% of the rms force at 600 K isn't harmonic, so its values at that temperature and above are rough.
No separate long-range electric term is added to the phonons, so the splitting of longitudinal from transverse optical modes is missing at Γ and rough near it.
The list of Ba–Mg contacts stops at a gap after 3.544 Å. The next, at 3.691 Å, is still a close one, so the count doesn't give the coordination number.

Wall time and hardware
The phonons, the pair distributions and the neutron spectra together, in the learned potential, for F3 (51 atoms in the cell): 54 s on one H100 and 20 CPU cores, both shared with up to five other calculations.
